# A search under pressure: ZnSb12O19

DFT here is VASP in r²SCAN+rVV10.

S366 at 15 GPa, as DFT relaxed it:
P1; a 5.305, b 9.036, c 9.216, α 86.7, β 74.7, γ 73.5
Zn 0.983 0.664 0.448
Sb 0.030 0.017 0.007
Sb 0.129 0.615 0.070
Sb 0.798 0.036 0.404
Sb 0.230 0.938 0.615
Sb 0.820 0.417 0.924
Sb 0.514 0.188 0.806
Sb 0.486 0.821 0.212
Sb 0.707 0.801 0.818
Sb 0.324 0.240 0.206
Sb 0.448 0.570 0.672
Sb 0.666 0.469 0.302
Sb 0.140 0.310 0.570
O 0.140 0.760 0.750
O 0.802 0.993 0.713
O 0.073 0.251 0.005
O 0.567 0.254 0.000
O 0.313 0.776 0.023
O 0.795 0.783 0.015
O 0.094 0.012 0.210
O 0.578 0.020 0.207
O 0.347 0.488 0.209
O 0.911 0.733 0.257
O 0.580 0.743 0.550
O 0.111 0.851 0.461
O 0.022 0.142 0.479
O 0.645 0.254 0.303
O 0.078 0.481 0.739
O 0.874 0.264 0.758
O 0.433 0.005 0.927
O 0.349 0.533 0.483
O 0.861 0.459 0.488
Zn has 5 O at 1.93–2.11 Å; Sb has 4 or 5 O at 1.95–2.38 Å (uncounted ones from 2.43).

VASP's OSZICAR for S366 at 15 GPa, and the stress from its OUTCAR, to which the script adds a correction for the finite basis (the Pulay stress):
       N       E                     dE             d eps       ncg     rms          rms(c)
DAV:   1    -0.462788404267E+03   -0.46279E+03   -0.71430E+00 16248   0.317E+01    0.279E+00
DAV:   2    -0.462766308784E+03    0.22095E-01   -0.92749E-01 16512   0.209E+01    0.133E+00
DAV:   3    -0.462786262188E+03   -0.19953E-01   -0.23347E-01 17480   0.576E+00    0.957E-01
DAV:   4    -0.462790434805E+03   -0.41726E-02   -0.34941E-02 17168   0.274E+00    0.837E-01
DAV:   5    -0.462792163059E+03   -0.17283E-02   -0.80154E-03 17464   0.149E+00    0.319E-01
DAV:   6    -0.462791988089E+03    0.17497E-03   -0.26300E-03 17464   0.882E-01    0.582E-02
DAV:   7    -0.462792011356E+03   -0.23267E-04   -0.64605E-04 17464   0.371E-01    0.317E-02
DAV:   8    -0.462791996774E+03    0.14582E-04   -0.96922E-05 11392   0.169E-01    0.156E-02
DAV:   9    -0.462791972487E+03    0.24287E-04   -0.25267E-05  8176   0.100E-01    0.416E-03
DAV:  10    -0.462791974299E+03   -0.18119E-05   -0.10555E-05  6992   0.883E-02
   1 F= -.46279197E+03 E0= -.46279197E+03  d E =-.155874E-27
  in kB     146.38134   146.40951   146.53107    -0.04814    -0.07945     0.01694
  external pressure =      146.44 kB  Pullay stress =        0.00 kB

S212 at 15 GPa, as DFT relaxed it:
P1; a 5.398, b 9.003, c 9.166, α 88.6, β 74.2, γ 73.7
Zn 0.684 0.456 0.310
Sb 0.030 0.041 0.002
Sb 0.806 0.417 0.933
Sb 0.283 0.932 0.597
Sb 0.841 0.062 0.371
Sb 0.147 0.600 0.044
Sb 0.462 0.831 0.198
Sb 0.563 0.184 0.745
Sb 0.356 0.224 0.197
Sb 0.726 0.801 0.809
Sb 0.428 0.562 0.666
Sb 0.122 0.312 0.564
Sb 0.031 0.657 0.405
O 0.682 0.252 0.264
O 0.545 0.013 0.299
O 0.267 0.786 0.034
O 0.788 0.778 0.015
O 0.077 0.263 0.999
O 0.555 0.274 0.999
O 0.308 0.992 0.804
O 0.796 0.004 0.813
O 0.070 0.481 0.733
O 0.879 0.267 0.761
O 0.810 0.223 0.525
O 0.633 0.998 0.568
O 0.558 0.731 0.534
O 0.132 0.758 0.728
O 0.329 0.539 0.214
O 0.838 0.629 0.238
O 0.363 0.027 0.081
O 0.358 0.507 0.479
O 0.896 0.476 0.469
Zn has 5 O at 1.90–2.25 Å; Sb has 3 to 5 O at 1.93–2.42 Å (uncounted ones from 2.41).

VASP's OSZICAR for S212 at 15 GPa, and the stress from its OUTCAR, to which the script adds a correction for the finite basis (the Pulay stress):
       N       E                     dE             d eps       ncg     rms          rms(c)
DAV:   1    -0.462996102332E+03   -0.46300E+03   -0.70029E+00 16424   0.317E+01    0.316E+00
DAV:   2    -0.462904819691E+03    0.91283E-01   -0.10084E+00 16768   0.230E+01    0.130E+00
DAV:   3    -0.462925433736E+03   -0.20614E-01   -0.26631E-01 17480   0.640E+00    0.105E+00
DAV:   4    -0.462929541704E+03   -0.41080E-02   -0.37212E-02 16456   0.286E+00    0.979E-01
DAV:   5    -0.462932168613E+03   -0.26269E-02   -0.96562E-03 17400   0.147E+00    0.415E-01
DAV:   6    -0.462931761027E+03    0.40759E-03   -0.38729E-03 17360   0.113E+00    0.648E-02
DAV:   7    -0.462931826069E+03   -0.65042E-04   -0.10379E-03 17472   0.468E-01    0.487E-02
DAV:   8    -0.462931824332E+03    0.17367E-05   -0.12514E-04 12456   0.164E-01    0.342E-02
DAV:   9    -0.462931781643E+03    0.42689E-04   -0.50578E-05  9776   0.178E-01    0.124E-02
DAV:  10    -0.462931782925E+03   -0.12826E-05   -0.90445E-06  6992   0.910E-02
   1 F= -.46293178E+03 E0= -.46293178E+03  d E =-.430227E-21
  in kB     146.76204   146.96890   146.84234     0.06908     0.01934     0.04873
  external pressure =      146.86 kB  Pullay stress =        0.00 kB

S175 at 15 GPa, as DFT relaxed it:
P1; a 5.394, b 9.043, c 9.202, α 82.7, β 73.1, γ 73.7
Zn 0.516 0.812 0.190
Sb 0.044 0.980 0.980
Sb 0.214 0.923 0.593
Sb 0.181 0.607 0.107
Sb 0.879 0.345 0.945
Sb 0.717 0.071 0.379
Sb 0.285 0.195 0.159
Sb 0.758 0.718 0.839
Sb 0.525 0.165 0.782
Sb 0.135 0.289 0.542
Sb 0.958 0.709 0.459
Sb 0.436 0.552 0.703
Sb 0.684 0.450 0.328
O 0.533 0.283 0.972
O 0.635 0.543 0.010
O 0.046 0.016 0.220
O 0.523 0.014 0.239
O 0.315 0.989 0.756
O 0.821 0.985 0.738
O 0.311 0.792 0.023
O 0.842 0.779 0.011
O 0.549 0.732 0.539
O 0.148 0.747 0.739
O 0.877 0.281 0.740
O 0.059 0.501 0.802
O 0.339 0.637 0.281
O 0.862 0.732 0.269
O 0.861 0.239 0.452
O 0.555 0.276 0.277
O 0.379 0.058 0.983
O 0.928 0.493 0.486
O 0.394 0.469 0.525
Zn has 5 O at 1.95–2.19 Å; Sb has 3 to 5 O at 1.92–2.35 Å (uncounted ones from 2.33).

VASP's OSZICAR for S175 at 15 GPa, and the stress from its OUTCAR, to which the script adds a correction for the finite basis (the Pulay stress):
       N       E                     dE             d eps       ncg     rms          rms(c)
DAV:   1    -0.462911281180E+03   -0.46291E+03   -0.71839E+00 16224   0.304E+01    0.260E+00
DAV:   2    -0.462922832176E+03   -0.11551E-01   -0.88189E-01 16704   0.177E+01    0.135E+00
DAV:   3    -0.462942045672E+03   -0.19213E-01   -0.20313E-01 17480   0.475E+00    0.870E-01
DAV:   4    -0.462945955635E+03   -0.39100E-02   -0.31226E-02 17280   0.260E+00    0.673E-01
DAV:   5    -0.462947115283E+03   -0.11596E-02   -0.70952E-03 17448   0.151E+00    0.214E-01
DAV:   6    -0.462947052417E+03    0.62866E-04   -0.19320E-03 17448   0.682E-01    0.934E-02
DAV:   7    -0.462947053689E+03   -0.12719E-05   -0.46789E-04 17264   0.338E-01    0.292E-02
DAV:   8    -0.462947044285E+03    0.94040E-05   -0.62882E-05  9256   0.167E-01
   1 F= -.46294704E+03 E0= -.46294704E+03  d E =-.264031E-19
  in kB     147.14516   147.26530   147.31591     0.14500    -0.12556    -0.03452
  external pressure =      147.24 kB  Pullay stress =        0.00 kB

Sb at 15 GPa, as DFT relaxed it:
Pm-3m; a 2.909, b 2.909, c 2.909, α 90.0, β 90.0, γ 90.0
Sb 1b 0.500 0.500 0.500
Sb has 6 neighbours at 2.91 Å.

VASP's OSZICAR for Sb at 15 GPa, and the stress from its OUTCAR, to which the script adds a correction for the finite basis (the Pulay stress):
       N       E                     dE             d eps       ncg     rms          rms(c)
DAV:   1    -0.250806917173E+02   -0.25081E+02   -0.30284E-01  4320   0.718E+00    0.396E-01
DAV:   2    -0.250826547400E+02   -0.19630E-02   -0.41740E-03  5376   0.109E+00    0.286E-01
DAV:   3    -0.250840094546E+02   -0.13547E-02   -0.23576E-03  4368   0.736E-01    0.548E-02
DAV:   4    -0.250840204296E+02   -0.10975E-04   -0.97113E-05  4944   0.349E-01    0.194E-02
DAV:   5    -0.250840233104E+02   -0.28808E-05   -0.14485E-05  5280   0.464E-02    0.647E-03
DAV:   6    -0.250840222313E+02    0.10791E-05   -0.12819E-06  4736   0.761E-03    0.105E-03
DAV:   7    -0.250840225742E+02   -0.34295E-06   -0.50528E-08  3504   0.840E-03    0.468E-04
DAV:   8    -0.250840225189E+02    0.55299E-07   -0.41123E-09  3792   0.110E-03
   1 F= -.25084023E+02 E0= -.25083232E+02  d E =-.158143E-02
  in kB     147.54187   147.54187   147.54187     0.00000     0.00000    -0.00000
  external pressure =      147.54 kB  Pullay stress =        0.00 kB

SbO2 at 15 GPa, as DFT relaxed it:
C2/c; a 11.766, b 4.711, c 5.157, α 90.0, β 107.2, γ 90.0
Sb 4e 0.000 0.738 0.750
Sb 4c 0.250 0.250 0.000
O 8f 0.407 0.091 0.030
O 8f 0.312 0.581 0.859
Sb has 4 or 6 O at 1.95–2.17 Å.

VASP's OSZICAR for SbO2 at 15 GPa, and the stress from its OUTCAR, to which the script adds a correction for the finite basis (the Pulay stress):
       N       E                     dE             d eps       ncg     rms          rms(c)
DAV:   1    -0.166066384768E+03   -0.16607E+03   -0.58134E+00 14300   0.513E+01    0.531E+00
DAV:   2    -0.165453987182E+03    0.61240E+00   -0.14161E+00 14332   0.368E+01    0.114E+00
DAV:   3    -0.165462630609E+03   -0.86434E-02   -0.39993E-01 14476   0.713E+00    0.110E+00
DAV:   4    -0.165462212589E+03    0.41802E-03   -0.18924E-02 13804   0.248E+00    0.110E+00
DAV:   5    -0.165464207137E+03   -0.19945E-02   -0.35838E-03 14332   0.120E+00    0.322E-01
DAV:   6    -0.165462386490E+03    0.18206E-02   -0.59639E-03 13644   0.239E+00    0.155E-01
DAV:   7    -0.165462438586E+03   -0.52096E-04   -0.67852E-04 13308   0.219E-01    0.117E-01
DAV:   8    -0.165462449060E+03   -0.10474E-04   -0.40352E-05 10292   0.121E-01    0.789E-02
DAV:   9    -0.165462434284E+03    0.14777E-04   -0.15026E-05  7548   0.163E-01    0.438E-02
DAV:  10    -0.165462435841E+03   -0.15571E-05   -0.13679E-05  7732   0.629E-02
   1 F= -.16546244E+03 E0= -.16546244E+03  d E =-.155932E-25
  in kB     147.05923   147.05867   147.19113    -0.00000     0.00000    -0.04776
  external pressure =      147.10 kB  Pullay stress =        0.00 kB
